# Phonons of Zr in DFT: Li20Zr2Ti

Calculated with VASP (r²SCAN+rVV10) and phonopy.

## The displacements

| Run | Atom | Displacement (Å) | Energy above the undisplaced cell (meV) | Restoring force over displacement (eV/Å²) | Electronic steps |
| --- | --- | --- | --- | --- | --- |
| 1 | Zr 1 | −0.0107 0.0000 −0.0169 | 1.29 | 6.551 | 15 |
| 2 | Zr 1 | 0.0107 0.0000 0.0169 | 1.27 | 6.585 | 16 |

## The run that the report quotes

```
DAV:   9    -0.116793064710E+04   -0.42907E-04   -0.22894E-04 12888   0.268E-02    0.145E-02
DAV:  10    -0.116793072489E+04   -0.77797E-04   -0.82030E-05 12344   0.148E-02    0.671E-03
DAV:  11    -0.116793081259E+04   -0.87701E-04   -0.28623E-05  9592   0.976E-03    0.248E-03
DAV:  12    -0.116793086816E+04   -0.55562E-04   -0.97141E-06  7152   0.617E-03    0.182E-03
DAV:  13    -0.116793090604E+04   -0.37880E-04   -0.36973E-06  6800   0.516E-03    0.142E-03
DAV:  14    -0.116793092129E+04   -0.15250E-04   -0.14981E-06  6760   0.337E-03    0.913E-04
DAV:  15    -0.116793092112E+04    0.17178E-06   -0.63024E-07  6688   0.232E-03
   1 F= -.11679309E+04 E0= -.11678202E+04  d E =-.221535E+00
```

```
  FREE ENERGIE OF THE ION-ELECTRON SYSTEM (eV)
  ---------------------------------------------------
  free  energy   TOTEN  =     -1167.93092112 eV

  energy  without entropy=    -1167.70938637  energy(sigma->0) =    -1167.82015374
 POSITION                                       TOTAL-FORCE (eV/Angst)
 -----------------------------------------------------------------------------------
    -16.21857     -3.74305     -6.43281         0.067037     -0.000198      0.112616
    -12.96631     -3.74305     -6.41590        -0.016257      0.004992     -0.002026
    -19.44947      1.87153     -6.41590        -0.001234     -0.000689      0.005384
    -16.20789      1.87153     -6.41590        -0.003038     -0.000106      0.001226
    -12.96631      1.87153     -6.41590        -0.001268      0.000540      0.005413
     -9.72473      1.87153     -6.41590        -0.016453     -0.005232     -0.002033
    -17.82868     -0.93576     -6.41590        -0.006345      0.010928     -0.002137
    -14.58710     -0.93576     -6.41590        -0.006467     -0.011112     -0.002038
    -11.34552     -0.93576     -6.41590        -0.001759      0.000034      0.001571
     -8.10394     -0.93576     -6.41590        -0.006399     -0.000716     -0.002063
    -14.58710      4.67882     -6.41590        -0.006378      0.000920     -0.002161
    -21.07026     -0.93576     -6.41590        -0.001741     -0.000215      0.001530
     -6.48316      1.87153     -1.28318         0.000735     -0.000302     -0.013420
    -12.96631     -3.74305     -1.28318        -0.004116     -0.000053      0.001932
     -9.72473     -3.74305     -1.28318         0.000626      0.000230     -0.013536
    -16.20789      1.87153     -1.28318        -0.001187      0.000256      0.003843
    -12.96631      1.87153     -1.28318        -0.002238     -0.000115      0.000641
     -9.72473      1.87153     -1.28318        -0.001213     -0.000340      0.003895
    -17.82868     -0.93576     -1.28318        -0.000580     -0.000169      0.003013
    -14.58710     -0.93576     -1.28318        -0.001588     -0.000502      0.003718
    -11.34552     -0.93576     -1.28318        -0.001607      0.000255      0.003654
     -8.10394     -0.93576     -1.28318        -0.000689      0.000033      0.003121
     -4.86237     -0.93576     -1.28318        -0.000585      0.001564      0.003054
    -11.34552      4.67882     -1.28318        -0.000497     -0.001606      0.002998
    -14.58710     -4.67882     -8.98226         0.010598     -0.005600     -0.004934
    -21.07026      0.93576     -8.98226         0.001733      0.000565     -0.003456
    -17.82868      0.93576     -8.98226         0.000599     -0.000521     -0.003803
    -14.58710      0.93576     -8.98226         0.000939     -0.000261     -0.002560
    -11.34552      0.93576     -8.98226         0.001620      0.001088     -0.002800
     -8.10394      0.93576     -8.98226        -0.021473     -0.013220     -0.025905
    -16.20789     -1.87153     -8.98226         0.000929      0.019036     -0.015528
    -12.96631     -1.87153     -8.98226        -0.000375     -0.002249      0.000013
     -9.72473     -1.87153     -8.98226         0.001628      0.000155     -0.003201
    -16.20789      3.74305     -8.98226         0.003183      0.003439      0.001723
    -12.96631      3.74305     -8.98226         0.001076     -0.000653     -0.003038
    -19.44947     -1.87153     -8.98226         0.005759     -0.000989      0.003874
     -4.86237      0.93576     -3.84954        -0.020254      0.012659     -0.024275
    -11.34552     -4.67882     -3.84954         0.001617     -0.000861     -0.002760
    -17.82868      0.93576     -3.84954         0.000870      0.000272     -0.002686
    -14.58710      0.93576     -3.84954         0.000592      0.000531     -0.003894
    -11.34552      0.93576     -3.84954         0.001868     -0.000370     -0.003604
     -8.10395      0.93576     -3.84954         0.010186      0.005616     -0.005289
    -16.20789     -1.87153     -3.84954         0.000824     -0.018004     -0.014830
    -12.96631     -1.87153     -3.84954         0.005733      0.001139      0.003666
     -9.72473     -1.87153     -3.84954         0.001161      0.000762     -0.003104
     -6.48316     -1.87153     -3.84954         0.003177     -0.003346      0.001630
    -12.96631      3.74305     -3.84954         0.001599      0.000013     -0.003375
     -9.72473      3.74305     -3.84954        -0.000350      0.002405     -0.000056
 -----------------------------------------------------------------------------------
    total drift:                               -0.000312     -0.000102      0.000369
```

## Frequencies at the wave vectors that the supercell holds, in THz

(0.000, 0.000, 0.500): 1.80 1.80 1.80 1.80 4.21 4.21

(−0.333, −0.333, 0.333): 1.93 1.93 5.08 5.53 5.53 5.76

(−0.333, 0.167, −0.167): 2.21 2.77 3.87 4.30 4.55 4.97

(0.500, 0.500, 0.000): 2.30 2.39 4.77 4.82 5.51 5.56

(0.167, −0.333, 0.333): 2.38 2.81 4.03 4.16 4.72 5.20

(0.333, 0.333, 0.167): 3.08 3.08 4.79 5.00 5.00 6.17

(0.500, 0.500, 0.500): 3.85 3.85 3.88 3.88 6.12 6.12
